# Searches of neighbouring compositions: MnV3Pd2F21

DFT here is VASP in r²SCAN+rVV10. “The potential” is a learned interatomic potential.

MnV4PdF24, as DFT relaxed it:
R-3; a 4.846, b 4.846, c 53.726, α 90.0, β 90.0, γ 120.0
Mn 3a 0.000 0.000 0.000
V 6c 0.667 0.333 0.212
V 6c 0.333 0.667 0.289
Pd 3b 0.333 0.667 0.167
F 18f 0.630 0.979 0.061
F 18f 0.697 0.695 0.105
F 18f 0.705 0.004 0.143
F 18f 0.639 0.682 0.022
Mn has 6 F at 2.03 Å; V has 6 F at 1.71–1.88 Å; Pd has 6 F at 2.14 Å.

The relaxation of MnV4PdF24 on the coarser k-mesh, printed by the script:
step   energy/eV  volume/Å³  force/(eV/Å)  pressure/GPa  cycles
   1  -252.51288    376.584        0.4557         0.935       5
   2   -252.5301    369.099        0.4512         1.284      13
   3  -252.59609     363.82        0.2362         0.383      13
   4  -252.52644    363.049        0.2837        -0.713      18
   5  -252.61332    366.849        0.0632        -0.298      15
   6  -252.61545    364.199        0.0311         0.156      13

VASP's OSZICAR for MnV4PdF24, on the final 6×6×2 k-mesh:
       N       E                     dE             d eps       ncg     rms          rms(c)
DAV:   1    -0.252611696959E+03   -0.25261E+03   -0.10225E-04 20768   0.841E-02    0.144E-02
DAV:   2    -0.252611697033E+03   -0.73524E-07   -0.13605E-05 16248   0.498E-02    0.943E-03
DAV:   3    -0.252611697702E+03   -0.66951E-06   -0.15083E-05 14744   0.323E-02    0.488E-03
DAV:   4    -0.252611698332E+03   -0.62997E-06   -0.51461E-06 12048   0.352E-02    0.308E-03
DAV:   5    -0.252611698968E+03   -0.63600E-06   -0.41620E-06 11672   0.254E-02
   1 F= -.25261170E+03 E0= -.25261170E+03  d E =-.131442E-12  mag=     7.0000

V3PdF16, as DFT relaxed it:
P1; a 5.005, b 5.287, c 10.805, α 96.7, β 90.8, γ 118.2
V 0.335 0.262 0.933
V 0.790 0.681 0.682
V 0.359 0.824 0.276
Pd 0.068 0.252 0.479
F 0.057 0.887 0.828
F 0.601 0.593 0.007
F 0.165 0.042 0.317
F 0.094 0.375 0.873
F 0.543 0.487 0.535
F 0.545 0.083 0.945
F 0.138 0.147 0.060
F 0.076 0.570 0.372
F 0.068 0.948 0.591
F 0.634 0.098 0.207
F 0.587 0.003 0.430
F 0.539 0.381 0.778
F 0.981 0.462 0.645
F 0.528 0.604 0.264
F 0.589 0.865 0.713
F 0.119 0.655 0.143
V has 6 F at 1.70–2.00 Å; Pd has 6 F at 2.12–2.15 Å.

The relaxation of V3PdF16 on the coarser k-mesh, printed by the script:
step   energy/eV  volume/Å³  force/(eV/Å)  pressure/GPa  cycles
   1  -168.94172    256.073        0.4016         1.095       5
   2  -168.95058    250.984        0.4101         1.462      12
   3  -168.97026    250.433        0.1029        -0.091      14
   4  -168.97298    250.696        0.1341         -0.38      12
   5  -168.97944    250.266        0.0258         0.055      14
   6  -168.97976    250.525        0.0324         0.038      12
   7  -168.98104    250.389        0.0253        -0.102      14
   8  -168.98151    249.657        0.0536        -0.092      14
   9  -168.98222    249.142        0.0249        -0.007      14
  10  -168.98239    249.493        0.0158        -0.056      12

VASP's OSZICAR for V3PdF16, on the final 5×5×2 k-mesh:
       N       E                     dE             d eps       ncg     rms          rms(c)
DAV:   1    -0.168983069771E+03   -0.16898E+03   -0.61798E-05 12384   0.111E-01    0.227E-02
DAV:   2    -0.168983066688E+03    0.30834E-05   -0.86048E-06  9488   0.504E-02    0.148E-02
DAV:   3    -0.168983065477E+03    0.12106E-05   -0.25646E-05 10112   0.416E-02    0.401E-03
DAV:   4    -0.168983065942E+03   -0.46466E-06   -0.36966E-06  7744   0.321E-02    0.341E-03
DAV:   5    -0.168983066109E+03   -0.16681E-06   -0.24377E-06  7112   0.236E-02
   1 F= -.16898307E+03 E0= -.16898307E+03  d E =-.101421E-11  mag=     3.0000

MnV2F13, as DFT relaxed it:
P1; a 5.075, b 5.137, c 16.475, α 88.0, β 82.3, γ 89.0
Mn 0.092 0.257 0.998
Mn 0.596 0.758 0.000
V 0.667 0.149 0.577
V 0.229 0.446 0.426
V 0.963 0.575 0.798
V 0.715 0.995 0.201
F 0.299 0.947 0.973
F 0.806 0.091 0.970
F 0.745 0.743 0.745
F 0.907 0.278 0.478
F 0.943 0.020 0.612
F 0.444 0.045 0.657
F 0.441 0.858 0.257
F 0.384 0.321 0.526
F 0.532 0.576 0.391
F 0.075 0.544 0.345
F 0.544 0.280 0.181
F 0.786 0.288 0.800
F 0.318 0.136 0.393
F 0.121 0.698 0.489
F 0.621 0.901 0.512
F 0.712 0.458 0.611
F 0.865 0.105 0.279
F 0.889 0.570 0.028
F 0.886 0.700 0.191
F 0.974 0.113 0.117
F 0.199 0.504 0.718
F 0.673 0.650 0.895
F 0.105 0.857 0.826
F 0.142 0.413 0.879
F 0.375 0.426 0.026
F 0.527 0.867 0.106
Mn has 6 F at 1.81–2.08 Å; V has 6 F at 1.70–2.08 Å.

The relaxation of MnV2F13 on the coarser k-mesh, printed by the script:
step   energy/eV  volume/Å³  force/(eV/Å)  pressure/GPa  cycles
   1   -261.7482    430.519        0.3131         1.005      43
   2  -261.75063    421.966        0.3271         1.376      15
   3  -261.77931    424.021        0.0689         0.112      16
   4  -261.77285    425.712        0.0798        -0.189      15
   5  -261.78112    425.362        0.0303        -0.029      14

VASP's OSZICAR for MnV2F13, on the final 5×5×2 k-mesh:
       N       E                     dE             d eps       ncg     rms          rms(c)
DAV:   1     0.796517188012E+04    0.79652E+04   -0.12343E+05 19672   0.216E+03
DAV:   2     0.161793924990E+04   -0.63472E+04   -0.60150E+04 23712   0.117E+03
DAV:   3    -0.470120073298E+02   -0.16650E+04   -0.15315E+04 33192   0.667E+02
DAV:   4    -0.395216949975E+03   -0.34820E+03   -0.32596E+03 35636   0.383E+02
DAV:   5    -0.439235106842E+03   -0.44018E+02   -0.43036E+02 35720   0.178E+02
DAV:   6    -0.444445785378E+03   -0.52107E+01   -0.51255E+01 35704   0.603E+01    0.565E+01
DAV:   7    -0.277837287831E+03    0.16661E+03   -0.50809E+01 32920   0.999E+01    0.332E+01
DAV:   8    -0.273274932777E+03    0.45624E+01   -0.93921E+01 33992   0.116E+02    0.440E+01
DAV:   9    -0.263907418401E+03    0.93675E+01   -0.16846E+01 33360   0.611E+01    0.268E+01
DAV:  10    -0.264127810864E+03   -0.22039E+00   -0.16552E+00 35144   0.117E+01    0.280E+01
DAV:  11    -0.265017713563E+03   -0.88990E+00   -0.96669E-01 32880   0.150E+01    0.247E+01
DAV:  12    -0.264988823275E+03    0.28890E-01   -0.18626E+00 33896   0.144E+01    0.209E+01
DAV:  13    -0.263779042563E+03    0.12098E+01   -0.31083E-01 33848   0.119E+01    0.164E+01
DAV:  14    -0.262166870333E+03    0.16122E+01   -0.67235E-01 32040   0.185E+01    0.105E+01
DAV:  15    -0.261517977889E+03    0.64889E+00   -0.55758E-01 33344   0.111E+01    0.501E+00
DAV:  16    -0.261786280066E+03   -0.26830E+00   -0.11727E-01 33304   0.513E+00    0.484E+00
DAV:  17    -0.261824025038E+03   -0.37745E-01   -0.15695E-01 34056   0.791E+00    0.387E+00
DAV:  18    -0.261852825145E+03   -0.28800E-01   -0.63120E-02 34640   0.261E+00    0.351E+00
DAV:  19    -0.261799740373E+03    0.53085E-01   -0.64726E-02 33480   0.440E+00    0.244E+00
DAV:  20    -0.261792320969E+03    0.74194E-02   -0.43385E-02 33824   0.255E+00    0.130E+00
DAV:  21    -0.261792334993E+03   -0.14024E-04   -0.56922E-03 35488   0.108E+00    0.916E-01
DAV:  22    -0.261790118168E+03    0.22168E-02   -0.11759E-02 33960   0.196E+00    0.431E-01
DAV:  23    -0.261788929157E+03    0.11890E-02   -0.28138E-03 34968   0.800E-01    0.327E-01
DAV:  24    -0.261788014763E+03    0.91439E-03   -0.73325E-04 34280   0.460E-01    0.266E-01
DAV:  25    -0.261786982955E+03    0.10318E-02   -0.68352E-05 21896   0.327E-01    0.244E-01
DAV:  26    -0.261784806660E+03    0.21763E-02   -0.60331E-04 32168   0.815E-01    0.206E-01
DAV:  27    -0.261783259338E+03    0.15473E-02   -0.13758E-03 33640   0.728E-01    0.177E-01
DAV:  28    -0.261782871546E+03    0.38779E-03   -0.12176E-03 33648   0.472E-01    0.126E-01
DAV:  29    -0.261782509083E+03    0.36246E-03   -0.13472E-04 28392   0.283E-01    0.109E-01
DAV:  30    -0.261781545934E+03    0.96315E-03   -0.25947E-04 26736   0.986E-01    0.849E-02
DAV:  31    -0.261781574573E+03   -0.28638E-04   -0.14979E-03 32456   0.321E-01    0.595E-02
DAV:  32    -0.261781565771E+03    0.88017E-05   -0.14646E-04 25352   0.258E-01    0.372E-02
DAV:  33    -0.261781585081E+03   -0.19310E-04   -0.29532E-04 30128   0.150E-01    0.328E-02
DAV:  34    -0.261781585867E+03   -0.78664E-06   -0.74719E-05 22680   0.120E-01
   1 F= -.26178159E+03 E0= -.26178159E+03  d E =-.210311E-14  mag=     8.0001

V4PdF22, as DFT relaxed it:
P1; a 4.731, b 8.482, c 9.485, α 100.1, β 95.9, γ 105.1
V 0.285 0.667 0.872
V 0.643 0.330 0.125
V 0.445 0.182 0.562
V 0.753 0.828 0.434
Pd 0.966 0.998 0.002
F 0.517 0.587 0.774
F 0.657 0.831 0.605
F 0.666 0.047 0.459
F 0.407 0.411 0.221
F 0.116 0.732 0.731
F 0.401 0.739 0.344
F 0.456 0.321 0.955
F 0.601 0.128 0.712
F 0.016 0.483 0.857
F 0.561 0.889 0.899
F 0.894 0.885 0.282
F 0.905 0.516 0.137
F 0.859 0.650 0.424
F 0.878 0.214 0.014
F 0.715 0.363 0.572
F 0.055 0.783 0.989
F 0.815 0.273 0.271
F 0.278 0.177 0.390
F 0.372 0.106 0.104
F 0.467 0.667 0.041
F 0.205 0.266 0.651
F 0.142 0.961 0.538
V has 6 F at 1.70–2.00 Å; Pd has 4 F at 1.96–1.97 Å.

The relaxation of V4PdF22 on the coarser k-mesh, printed by the script:
step   energy/eV  volume/Å³  force/(eV/Å)  pressure/GPa  cycles
   1  -220.84901    365.303        0.3378         1.118      10
   2  -220.85663    358.045        0.3591         1.448      14
   3  -220.88108    356.688        0.0715         0.103      13
   4  -220.85714    358.387        0.1888        -0.731      13
   5  -220.88572    357.198        0.0281         0.001      13

VASP's OSZICAR for V4PdF22, on the final 5×3×3 k-mesh:
       N       E                     dE             d eps       ncg     rms          rms(c)
DAV:   1    -0.222222293877E+03   -0.22222E+03   -0.48919E+00 11904   0.335E+01    0.855E+00
DAV:   2    -0.222614204556E+03   -0.39191E+00   -0.37971E+00 11424   0.467E+01    0.162E+01
DAV:   3    -0.221061588993E+03    0.15526E+01   -0.18834E+00 12432   0.331E+01    0.350E+00
DAV:   4    -0.220959696350E+03    0.10189E+00   -0.31430E-01 12456   0.761E+00    0.189E+00
DAV:   5    -0.220918565149E+03    0.41131E-01   -0.10205E-01 13240   0.352E+00    0.125E+00
DAV:   6    -0.220896436999E+03    0.22128E-01   -0.23629E-02 12512   0.228E+00    0.823E-01
DAV:   7    -0.220893241326E+03    0.31957E-02   -0.54530E-03 13248   0.706E-01    0.749E-01
DAV:   8    -0.220889135977E+03    0.41053E-02   -0.29375E-03 12936   0.771E-01    0.371E-01
DAV:   9    -0.220887494318E+03    0.16417E-02   -0.31355E-03 12672   0.851E-01    0.126E-01
DAV:  10    -0.220887495305E+03   -0.98670E-06   -0.15005E-03 12672   0.349E-01    0.861E-02
DAV:  11    -0.220887396130E+03    0.99175E-04   -0.14125E-04 12064   0.181E-01    0.453E-02
DAV:  12    -0.220887343998E+03    0.52131E-04   -0.27940E-05  5864   0.109E-01    0.304E-02
DAV:  13    -0.220887300120E+03    0.43879E-04   -0.83170E-05  7800   0.105E-01    0.228E-02
DAV:  14    -0.220887295509E+03    0.46111E-05   -0.88182E-05  8968   0.720E-02    0.151E-02
DAV:  15    -0.220887289097E+03    0.64121E-05   -0.11886E-05  4792   0.608E-02
   1 F= -.22088729E+03 E0= -.22088729E+03  d E =-.433654E-13

MnF3, as DFT relaxed it:
C2/c; a 8.896, b 5.083, c 5.373, α 90.0, β 124.2, γ 90.0
Mn 4d 0.250 0.250 0.500
F 4e 0.000 0.648 0.750
F 8f 0.200 0.043 0.755
Mn has 6 F at 1.87–1.97 Å.

The relaxation of MnF3 on the coarser k-mesh, printed by the script:
step  energy/eV  volume/Å³  force/(eV/Å)  pressure/GPa  cycles
   1   -71.8471    109.342        0.0258        -1.186      20
   2  -71.85827    107.169        0.0339        -0.449      16
   3  -71.87693      103.3        0.0951        -0.567      15
   4  -71.88044    103.133        0.0599         0.565      14
   5  -71.88842    102.323        0.0415         0.127      15
   6  -71.89146    100.429        0.0418        -0.417      15
   7  -71.89175    100.199         0.015         0.128      12
   8  -71.89248     100.51         0.006          0.07      14

VASP's OSZICAR for MnF3, on the final 8×8×8 k-mesh:
       N       E                     dE             d eps       ncg     rms          rms(c)
DAV:   1     0.134472602568E+04    0.13447E+04   -0.44578E+04 47461   0.250E+03
DAV:   2     0.821799764304E+02   -0.12625E+04   -0.11799E+04 47950   0.121E+03
DAV:   3    -0.101324082127E+03   -0.18350E+03   -0.17264E+03 58093   0.452E+02
DAV:   4    -0.111263794070E+03   -0.99397E+01   -0.96459E+01 57949   0.116E+02
DAV:   5    -0.111619766030E+03   -0.35597E+00   -0.34893E+00 55576   0.191E+01
DAV:   6    -0.111643549700E+03   -0.23784E-01   -0.23602E-01 57264   0.507E+00    0.266E+01
DAV:   7    -0.753182266593E+02    0.36325E+02   -0.23137E+01 47704   0.106E+02    0.119E+01
DAV:   8    -0.718713265205E+02    0.34469E+01   -0.15121E+01 56400   0.858E+01    0.607E+00
DAV:   9    -0.719670055258E+02   -0.95679E-01   -0.61938E-01 54591   0.166E+01    0.420E+00
DAV:  10    -0.718496995657E+02    0.11731E+00   -0.79840E-01 49256   0.125E+01    0.148E+00
DAV:  11    -0.718771501882E+02   -0.27451E-01   -0.55018E-02 54728   0.616E+00    0.673E-01
DAV:  12    -0.718840232586E+02   -0.68731E-02   -0.16109E-02 52872   0.346E+00    0.250E-01
DAV:  13    -0.718856761579E+02   -0.16529E-02   -0.32770E-03 54592   0.222E+00    0.181E-01
DAV:  14    -0.718861585696E+02   -0.48241E-03   -0.10336E-03 52664   0.128E+00    0.546E-02
DAV:  15    -0.718862137851E+02   -0.55216E-04   -0.11030E-04 56608   0.226E-01    0.355E-02
DAV:  16    -0.718862427771E+02   -0.28992E-04   -0.40275E-05 51112   0.136E-01    0.166E-02
DAV:  17    -0.718862532077E+02   -0.10431E-04   -0.37416E-06 27320   0.906E-02    0.740E-03
DAV:  18    -0.718862568180E+02   -0.36103E-05   -0.21633E-06 24168   0.601E-02    0.286E-03
DAV:  19    -0.718862575735E+02   -0.75548E-06   -0.16948E-06 22392   0.275E-02
   1 F= -.71886258E+02 E0= -.71885101E+02  d E =-.231303E-02  mag=     8.0000

VF4, as DFT relaxed it:
P21/c; a 5.200, b 4.903, c 5.313, α 90.0, β 118.1, γ 90.0
V 2a 0.000 0.000 0.000
F 4e 0.350 0.627 0.633
F 4e 0.893 0.683 0.144
V has 6 F at 1.73–1.93 Å.

The relaxation of VF4 on the coarser k-mesh, printed by the script:
step  energy/eV  volume/Å³  force/(eV/Å)  pressure/GPa  cycles
   1  -85.37841     128.33        0.4312        -2.901      20
   2  -85.40071     125.78        0.4268        -2.698      13
   3  -85.43245    119.977        0.1889        -0.578      14
   4   -85.4424    119.265        0.0553         0.047      15
   5  -85.44763    119.413        0.0426        -0.267      14
   6  -85.44742    120.132        0.0938         0.381      16
   7  -85.44869    119.549        0.0101         0.009      14

VASP's OSZICAR for VF4, on the final 5×5×5 k-mesh:
       N       E                     dE             d eps       ncg     rms          rms(c)
DAV:   1     0.210010241776E+04    0.21001E+04   -0.40913E+04  9560   0.202E+03
DAV:   2     0.267875865337E+03   -0.18322E+04   -0.17375E+04 12368   0.115E+03
DAV:   3    -0.108540937575E+03   -0.37642E+03   -0.35406E+03 16744   0.518E+02
DAV:   4    -0.139808549106E+03   -0.31268E+02   -0.30724E+02 17320   0.185E+02
DAV:   5    -0.140827138152E+03   -0.10186E+01   -0.99215E+00 16952   0.314E+01
DAV:   6    -0.140895962179E+03   -0.68824E-01   -0.67139E-01 17296   0.767E+00    0.289E+01
DAV:   7    -0.899993161530E+02    0.50897E+02   -0.24008E+01 14792   0.795E+01    0.184E+01
DAV:   8    -0.876100511110E+02    0.23893E+01   -0.33374E+01 16848   0.102E+02    0.197E+01
DAV:   9    -0.855207307802E+02    0.20893E+01   -0.42112E+00 16256   0.667E+01    0.129E+01
DAV:  10    -0.854865674773E+02    0.34163E-01   -0.30572E-01 15744   0.111E+01    0.119E+01
DAV:  11    -0.855527098085E+02   -0.66142E-01   -0.43966E-01 15048   0.969E+00    0.470E+00
DAV:  12    -0.854766578993E+02    0.76052E-01   -0.21542E-01 15216   0.102E+01    0.124E+00
DAV:  13    -0.854766383084E+02    0.19591E-04   -0.14909E-01 16720   0.114E+01    0.137E+00
DAV:  14    -0.854482614748E+02    0.28377E-01   -0.39388E-02 16256   0.561E+00    0.252E-01
DAV:  15    -0.854485607787E+02   -0.29930E-03   -0.71281E-03 16640   0.114E+00    0.197E-01
DAV:  16    -0.854493749997E+02   -0.81422E-03   -0.86947E-04 16304   0.510E-01    0.181E-01
DAV:  17    -0.854488115945E+02    0.56341E-03   -0.49123E-04 17024   0.565E-01    0.328E-02
DAV:  18    -0.854487859359E+02    0.25659E-04   -0.10835E-04 15952   0.157E-01    0.171E-02
DAV:  19    -0.854487805087E+02    0.54272E-05   -0.32341E-06  6216   0.369E-02    0.103E-02
DAV:  20    -0.854487801183E+02    0.39047E-06   -0.38588E-06  6224   0.312E-02
   1 F= -.85448780E+02 E0= -.85448780E+02  d E =-.177509E-76  mag=     2.0000

VF5, as DFT relaxed it:
Pnma; a 5.127, b 8.288, c 7.686, α 90.0, β 90.0, γ 90.0
V 4c 0.235 0.750 0.435
F 4c 0.966 0.250 0.031
F 4c 0.058 0.750 0.621
F 4c 0.072 0.250 0.706
F 8d 0.233 0.956 0.397
V has 6 F at 1.69–2.03 Å.

The relaxation of VF5 on the coarser k-mesh, printed by the script:
step   energy/eV  volume/Å³  force/(eV/Å)  pressure/GPa  cycles
   1  -189.90253    338.261        0.4959        -2.547       9
   2  -189.91736    331.537        0.4846        -2.348      12
   3  -189.95064    323.053        0.2556        -0.782      12
   4  -189.94593    329.547        0.2857         1.076      12
   5   -189.9706    326.586        0.0202         0.023      12

VASP's OSZICAR for VF5, on the final 5×3×3 k-mesh:
       N       E                     dE             d eps       ncg     rms          rms(c)
DAV:   1    -0.189998477535E+03   -0.19000E+03   -0.37489E+00  4780   0.204E+01    0.194E+00
DAV:   2    -0.189992860653E+03    0.56169E-02   -0.54028E-01  5688   0.133E+01    0.152E+00
DAV:   3    -0.189977809083E+03    0.15052E-01   -0.92228E-02  5844   0.537E+00    0.762E-01
DAV:   4    -0.189973968839E+03    0.38402E-02   -0.86419E-03  5928   0.151E+00    0.391E-01
DAV:   5    -0.189974036858E+03   -0.68019E-04   -0.71152E-03  5856   0.696E-01    0.133E-01
DAV:   6    -0.189973906926E+03    0.12993E-03   -0.53287E-04  5584   0.336E-01    0.672E-02
DAV:   7    -0.189973937297E+03   -0.30370E-04   -0.36645E-04  5416   0.153E-01    0.224E-02
DAV:   8    -0.189973979227E+03   -0.41930E-04   -0.49426E-05  3736   0.915E-02    0.114E-02
DAV:   9    -0.189973978464E+03    0.76295E-06   -0.93873E-06  2008   0.530E-02
   1 F= -.18997398E+03 E0= -.18997398E+03  d E =-.835015E-12

The lowest states of the two searches for V3Pd2F18, in the potential:
group  atoms  Å³/atom  meV/atom
C2/c      46    12.52       0.0
C2/c      46    12.53       4.1
P-1       23    13.57       4.8
P1        46    12.56       6.1
P1        46    12.59       6.3
P1        46    12.51       6.5
P-1       23    14.13       6.8
Cc        46    12.70       7.2
P1        46    13.90      13.3
P1        46    15.05      14.9
P1        23    13.84      16.1
P1        46    14.77      16.6

The lowest of them:
C2/c; a 14.756, b 8.501, c 9.179, α 90.0, β 90.1, γ 90.0
V 4e 0.000 0.682 0.250
V 8f 0.658 0.654 0.251
Pd 8f 0.837 0.497 0.496
F 8f 0.882 0.011 0.137
F 8f 0.945 0.810 0.367
F 8f 0.617 0.810 0.365
F 8f 0.934 0.841 0.860
F 8f 0.898 0.674 0.128
F 8f 0.763 0.662 0.362
F 8f 0.783 0.016 0.364
F 8f 0.950 0.487 0.860
F 8f 0.787 0.690 0.860
V has 6 F at 1.70–1.91 Å; Pd has 6 F at 2.10–2.19 Å.

The lowest states of the two searches for MnV2Pd2F18, in the potential:
group  atoms  Å³/atom  meV/atom
P1        46    14.17       0.0
P1        46    13.84       0.0
P1        46    13.84       0.0
P1        46    13.86       0.1
P1        46    13.95       0.5
P1        46    13.84       0.6
P1        23    14.03       0.9
P1        23    14.13       0.9
P1        23    14.09       1.5
P1        23    13.19       2.7
P1        46    15.57       5.1
P1        23    15.55       5.1

The lowest of them:
P1; a 5.438, b 10.359, c 11.776, α 89.8, β 80.1, γ 85.8
Mn 0.899 0.062 0.789
Mn 0.827 0.065 0.482
V 0.728 0.355 0.133
V 0.045 0.582 0.383
V 0.170 0.322 0.746
V 0.541 0.676 0.789
Pd 0.201 0.158 0.259
Pd 0.729 0.945 0.188
Pd 0.310 0.946 0.996
Pd 0.327 0.903 0.604
F 0.409 0.003 0.285
F 0.562 0.860 0.076
F 0.576 0.173 0.470
F 0.057 0.870 0.108
F 0.075 0.186 0.423
F 0.309 0.123 0.097
F 0.498 0.388 0.055
F 0.965 0.417 0.040
F 0.231 0.451 0.419
F 0.513 0.279 0.250
F 0.864 0.717 0.343
F 0.176 0.561 0.241
F 0.180 0.681 0.467
F 0.900 0.027 0.297
F 0.816 0.196 0.085
F 0.990 0.311 0.235
F 0.684 0.491 0.220
F 0.781 0.513 0.444
F 0.030 0.901 0.729
F 0.104 0.949 0.493
F 0.566 0.017 0.886
F 0.627 0.919 0.488
F 0.044 0.028 0.921
F 0.767 0.092 0.657
F 0.025 0.460 0.812
F 0.436 0.375 0.672
F 0.760 0.736 0.861
F 0.849 0.235 0.830
F 0.296 0.657 0.715
F 0.509 0.535 0.863
F 0.763 0.619 0.675
F 0.549 0.846 0.711
F 0.998 0.335 0.635
F 0.227 0.147 0.703
F 0.287 0.272 0.867
F 0.305 0.768 0.899
Mn has 5 or 6 F at 1.73–2.14 Å; V has 5 or 6 F at 1.69–2.04 Å, not counting any longer bonds; Pd has 4 or 6 F at 1.92–2.19 Å.

The lowest states of the two searches for V4Pd3F24, in the potential:
group  atoms  Å³/atom  meV/atom
P1        62    12.61       0.0
P-1       31    12.90       3.5
P1        62    12.70       4.0
P-1       31    12.70       6.4
P-1       62    13.10       7.0
P-1       31    12.72       7.2
P1        62    14.06      38.2
P1        62    14.02      38.6
P1        62    14.37      38.7
P1        62    14.18      39.4
P1        62    14.35      41.4
P1        62    13.93      41.6

The lowest of them:
P1; a 4.949, b 8.604, c 18.570, α 98.7, β 90.0, γ 90.1
V 0.584 0.626 0.378
V 0.582 0.873 0.123
V 0.581 0.121 0.863
V 0.585 0.379 0.637
V 0.081 0.125 0.378
V 0.082 0.373 0.123
V 0.086 0.623 0.863
V 0.085 0.879 0.637
Pd 0.084 0.748 0.250
Pd 0.085 0.503 0.506
Pd 0.081 0.998 0.995
Pd 0.578 0.248 0.251
Pd 0.584 0.003 0.506
Pd 0.588 0.497 0.994
F 0.233 0.542 0.183
F 0.435 0.958 0.815
F 0.889 0.606 0.319
F 0.732 0.998 0.926
F 0.725 0.289 0.927
F 0.735 0.497 0.438
F 0.440 0.457 0.320
F 0.887 0.855 0.065
F 0.430 0.252 0.816
F 0.733 0.743 0.183
F 0.443 0.212 0.573
F 0.876 0.108 0.815
F 0.291 0.140 0.927
F 0.929 0.507 0.065
F 0.278 0.644 0.436
F 0.290 0.392 0.685
F 0.726 0.794 0.436
F 0.433 0.755 0.317
F 0.441 0.704 0.064
F 0.877 0.361 0.573
F 0.230 0.043 0.685
F 0.736 0.248 0.685
F 0.934 0.002 0.574
F 0.276 0.891 0.181
F 0.725 0.041 0.181
F 0.940 0.458 0.816
F 0.388 0.105 0.320
F 0.235 0.499 0.927
F 0.226 0.790 0.927
F 0.233 0.997 0.439
F 0.940 0.957 0.320
F 0.378 0.358 0.065
F 0.934 0.753 0.815
F 0.236 0.238 0.180
F 0.943 0.711 0.573
F 0.381 0.609 0.815
F 0.794 0.640 0.927
F 0.432 0.002 0.063
F 0.775 0.144 0.435
F 0.790 0.891 0.685
F 0.223 0.294 0.435
F 0.930 0.254 0.317
F 0.932 0.203 0.062
F 0.376 0.861 0.573
F 0.731 0.543 0.685
F 0.236 0.748 0.685
F 0.435 0.502 0.574
F 0.786 0.388 0.181
V has 6 F at 1.71–1.86 Å; Pd has 6 F at 2.12–2.18 Å.

The lowest states of the two searches for MnV3Pd3F24, in the potential:
group  atoms  Å³/atom  meV/atom
P-1       31    12.66       0.0
P-1       62    12.70       1.1
P1        62    12.65       2.4
P-1       62    12.70       2.5
P-1       62    12.90       3.5
P1        62    12.54       3.5
P1        62    15.22      23.8
P1        31    15.64      24.4
P1        31    15.79      26.4
P1        62    15.13      29.6
P1        62    15.65      30.0
P1        62    15.67      30.3

The lowest of them:
P-1; a 7.336, b 7.336, c 7.372, α 85.0, β 84.9, γ 84.8
Mn 1a 0.000 0.000 0.000
V 1g 0.000 0.500 0.500
V 1f 0.500 0.000 0.500
V 1e 0.500 0.500 0.000
Pd 1d 0.500 0.000 0.000
Pd 1c 0.000 0.500 0.000
Pd 1b 0.000 0.000 0.500
F 2i 0.425 0.734 0.078
F 2i 0.078 0.430 0.723
F 2i 0.724 0.081 0.431
F 2i 0.071 0.775 0.924
F 2i 0.925 0.072 0.774
F 2i 0.775 0.926 0.074
F 2i 0.426 0.571 0.786
F 2i 0.788 0.425 0.572
F 2i 0.577 0.788 0.426
F 2i 0.576 0.926 0.723
F 2i 0.734 0.580 0.924
F 2i 0.924 0.726 0.575
Mn has 6 F at 1.81–1.82 Å; V has 6 F at 1.72–1.88 Å; Pd has 6 F at 2.09–2.17 Å.

The lowest states of the two searches for MnV2PdF15, in the potential:
group  atoms  Å³/atom  meV/atom
P1        38    14.20       0.0
P1        38    13.95       0.5
P1        38    12.15       2.7
P1        38    14.34       2.8
P1        38    12.26       2.9
P1        38    12.14       3.2
P1        38    12.27       3.2
P1        38    12.23       3.6
P1        38    12.20       3.7
P1        38    14.82       4.3
P1        19    13.70       4.5
P1        38    13.59       5.4

The lowest of them:
P1; a 5.274, b 10.060, c 10.605, α 100.3, β 102.3, γ 91.4
Mn 0.374 0.236 0.567
Mn 0.343 0.722 0.493
V 0.415 0.972 0.267
V 0.701 0.106 0.873
V 0.405 0.487 0.185
V 0.648 0.573 0.792
Pd 0.881 0.987 0.590
Pd 0.827 0.461 0.467
F 0.541 0.878 0.148
F 0.488 0.123 0.227
F 0.591 0.119 0.663
F 0.433 0.196 0.878
F 0.948 0.010 0.804
F 0.301 0.067 0.411
F 0.101 0.953 0.179
F 0.507 0.957 0.818
F 0.207 0.871 0.573
F 0.737 0.985 0.384
F 0.104 0.176 0.628
F 0.672 0.798 0.563
F 0.893 0.248 0.875
F 0.350 0.820 0.334
F 0.801 0.094 0.032
F 0.697 0.403 0.253
F 0.618 0.622 0.191
F 0.505 0.398 0.731
F 0.412 0.613 0.647
F 0.863 0.519 0.913
F 0.146 0.586 0.175
F 0.373 0.415 0.026
F 0.864 0.530 0.675
F 0.169 0.353 0.484
F 0.478 0.570 0.396
F 0.021 0.636 0.432
F 0.642 0.284 0.498
F 0.788 0.734 0.827
F 0.233 0.363 0.233
F 0.415 0.610 0.881
Mn has 6 F at 1.81–2.14 Å; V has 5 or 6 F at 1.68–1.87 Å, not counting any longer bonds; Pd has 6 F at 2.12–2.23 Å.

The lowest states of the two searches for MnV3PdF18, in the potential:
group  atoms  Å³/atom  meV/atom
P1        46    13.39       0.0
P1        46    13.30       0.2
P1        46    13.36       0.9
P1        46    13.45       1.9
P1        46    13.65       2.1
P1        46    13.46       2.7
Pc        46    12.97       4.3
Cc        46    13.21       7.6
P1        23    14.29       8.3
P1        46    13.24       8.4
P1        23    14.46       9.0
P1        46    14.60       9.6

The lowest of them:
P1; a 5.242, b 9.849, c 12.036, α 90.4, β 95.2, γ 95.2
Mn 0.037 0.043 0.438
Mn 0.519 0.198 0.241
V 0.539 0.840 0.597
V 0.441 0.314 0.623
V 0.280 0.021 0.950
V 0.012 0.338 0.054
V 0.776 0.813 0.208
V 0.542 0.545 0.396
Pd 0.536 0.528 0.912
Pd 0.046 0.686 0.761
F 0.026 0.906 0.977
F 0.713 0.269 0.124
F 0.803 0.140 0.316
F 0.248 0.920 0.549
F 0.218 0.272 0.176
F 0.609 0.927 0.720
F 0.641 0.258 0.529
F 0.363 0.448 0.509
F 0.175 0.204 0.546
F 0.824 0.542 0.482
F 0.516 0.859 0.275
F 0.493 0.907 0.930
F 0.203 0.381 0.693
F 0.358 0.044 0.099
F 0.324 0.111 0.339
F 0.721 0.969 0.517
F 0.973 0.868 0.338
F 0.494 0.721 0.473
F 0.247 0.565 0.326
F 0.346 0.699 0.672
F 0.250 0.641 0.897
F 0.819 0.405 0.929
F 0.841 0.746 0.629
F 0.010 0.490 0.120
F 0.049 0.750 0.167
F 0.016 0.172 0.985
F 0.582 0.735 0.098
F 0.481 0.166 0.932
F 0.505 0.191 0.716
F 0.720 0.639 0.285
F 0.828 0.969 0.149
F 0.583 0.384 0.322
F 0.747 0.676 0.847
F 0.315 0.393 0.989
F 0.671 0.435 0.684
F 0.142 0.033 0.815
Mn has 5 or 6 F at 1.80–2.12 Å; V has 5 or 6 F at 1.68–2.01 Å, not counting any longer bonds; Pd has 4 F at 1.94–2.00 Å.

The lowest states of the two searches for MnV4PdF24, in the potential:
group  atoms  Å³/atom  meV/atom
R-3       30    12.55       0.0
R-3       30    12.55       0.0
P-1       30    12.55       0.1
P-1       60    12.55       0.1
P1        30    12.58       0.8
P1        30    12.58       0.8
P-1       30    12.63       1.4
P1        30    12.61       1.4
P-1       60    12.63       1.5
P-1       30    12.62       1.5
P-1       30    12.62       1.5
P-1       60    12.66       2.3

The lowest of them:
R-3; a 4.911, b 4.911, c 54.087, α 90.0, β 90.0, γ 120.0
Mn 3a 0.000 0.000 0.000
V 6c 0.667 0.333 0.212
V 6c 0.333 0.667 0.289
Pd 3b 0.333 0.667 0.167
F 18f 0.624 0.971 0.061
F 18f 0.703 0.701 0.105
F 18f 0.705 0.996 0.143
F 18f 0.636 0.688 0.023
Mn has 6 F at 2.08 Å; V has 6 F at 1.71–1.86 Å; Pd has 6 F at 2.15 Å.

The lowest states of the two searches for MnVPdF11, in the potential:
group  atoms  Å³/atom  meV/atom
P1        14    13.13       0.0
Pc        28    13.13       0.2
P1        28    13.61       1.7
P1        28    13.18       2.1
P1        28    13.19       2.1
P1        28    13.59       3.3
P1        28    13.01       3.8
P1        56    13.16       4.7
Pc        56    13.30       4.8
P1        56    13.27       6.1
P1        56    13.37       6.7
P1        28    13.21       6.8

The lowest of them:
P1; a 5.078, b 5.225, c 7.052, α 93.6, β 99.9, γ 91.6
Mn 0.075 0.115 0.520
V 0.454 0.395 0.001
Pd 0.581 0.618 0.533
F 0.282 0.206 0.765
F 0.170 0.568 0.996
F 0.617 0.563 0.216
F 0.740 0.247 0.962
F 0.339 0.145 0.110
F 0.543 0.634 0.832
F 0.210 0.406 0.438
F 0.803 0.289 0.592
F 0.359 0.945 0.461
F 0.887 0.032 0.297
F 0.953 0.831 0.617
Mn has 6 F at 1.71–1.89 Å; V has 6 F at 1.70–1.94 Å; Pd has 6 F at 2.11–2.28 Å.

The lowest states of the two searches for V3PdF16, in the potential:
group  atoms  Å³/atom  meV/atom
P1        20    12.80       0.0
P1        20    12.82       0.0
P1        20    13.32       4.2
P1        20    12.74       4.8
P1        20    12.74       4.8
P1        20    13.03       7.2
P1        40    12.87       9.7
P1        40    13.10      10.1
P1        20    13.04      10.6
P1        40    13.32      13.4
P1        20    13.57      13.9
P1        20    14.35      14.0

The lowest of them:
P1; a 5.100, b 5.285, c 10.869, α 82.2, β 89.5, γ 62.1
V 0.925 0.739 0.929
V 0.887 0.322 0.683
V 0.468 0.174 0.277
Pd 0.183 0.747 0.481
F 0.811 0.119 0.828
F 0.008 0.403 0.002
F 0.868 0.961 0.322
F 0.260 0.641 0.864
F 0.953 0.509 0.538
F 0.550 0.898 0.950
F 0.013 0.854 0.053
F 0.481 0.432 0.373
F 0.899 0.044 0.595
F 0.477 0.901 0.206
F 0.411 0.994 0.426
F 0.824 0.630 0.778
F 0.490 0.532 0.641
F 0.090 0.388 0.256
F 0.257 0.150 0.727
F 0.546 0.343 0.147
V has 6 F at 1.70–1.98 Å; Pd has 6 F at 2.12–2.16 Å.

The lowest states of the two searches for V3PdF17, in the potential:
group  atoms  Å³/atom  meV/atom
P1        42    13.51       0.0
P1        42    13.57       0.8
P1        42    13.66       1.0
P1        42    13.20       1.1
P1        42    13.68       1.2
P1        42    13.65       1.3
Cm        21    14.14      10.5
P1        21    14.03      10.9
P1        21    14.41      11.1
P1        21    14.32      11.7
P21       42    14.03      13.9
P1        21    14.64      14.9

The lowest of them:
P1; a 4.900, b 5.283, c 24.660, α 92.8, β 90.0, γ 117.1
V 0.782 0.452 0.589
V 0.134 0.539 0.088
V 0.403 0.664 0.407
V 0.458 0.223 0.908
V 0.452 0.139 0.257
V 0.851 0.870 0.757
Pd 0.796 0.881 0.998
Pd 0.093 0.057 0.498
F 0.077 0.211 0.785
F 0.800 0.139 0.256
F 0.276 0.782 0.234
F 0.624 0.528 0.728
F 0.323 0.226 0.200
F 0.769 0.010 0.702
F 0.630 0.792 0.812
F 0.628 0.495 0.281
F 0.276 0.429 0.900
F 0.677 0.329 0.852
F 0.174 0.921 0.876
F 0.582 0.452 0.400
F 0.161 0.522 0.352
F 0.676 0.942 0.374
F 0.421 0.834 0.120
F 0.914 0.427 0.144
F 0.314 0.329 0.094
F 0.977 0.234 0.569
F 0.027 0.591 0.644
F 0.504 0.175 0.621
F 0.164 0.808 0.755
F 0.240 0.051 0.314
F 0.118 0.395 0.450
F 0.206 0.879 0.427
F 0.622 0.820 0.472
F 0.756 0.517 0.950
F 0.664 0.021 0.927
F 0.260 0.108 0.973
F 0.563 0.302 0.523
F 0.067 0.720 0.546
F 0.610 0.669 0.597
F 0.930 0.743 0.070
F 0.833 0.247 0.046
F 0.330 0.658 0.023
V has 5 or 6 F at 1.70–1.87 Å, not counting any longer bonds; Pd has 6 F at 2.14–2.16 Å.

The lowest states of the two searches for V4PdF22, in the potential:
group  atoms  Å³/atom  meV/atom
P1        27    13.53       0.0
P-1       54    13.97       2.0
P-1       27    13.89       2.6
P-1       27    14.17       3.1
P-1       54    13.37       3.1
P-1       54    13.54       3.4
P1        27    14.06       3.4
P-1       54    13.72       3.6
P1        27    14.01       3.9
P-1       27    13.65       4.4
P-1       27    13.53       4.5
P1        54    13.70       7.8

The lowest of them:
P1; a 4.758, b 8.530, c 9.595, α 100.3, β 96.0, γ 105.0
V 0.290 0.669 0.873
V 0.646 0.329 0.125
V 0.437 0.180 0.562
V 0.746 0.828 0.435
Pd 0.969 0.999 0.001
F 0.519 0.588 0.776
F 0.660 0.832 0.605
F 0.657 0.044 0.459
F 0.416 0.412 0.219
F 0.121 0.731 0.733
F 0.397 0.736 0.347
F 0.463 0.323 0.957
F 0.588 0.124 0.709
F 0.025 0.488 0.858
F 0.566 0.888 0.900
F 0.884 0.883 0.286
F 0.907 0.512 0.136
F 0.858 0.654 0.425
F 0.877 0.213 0.015
F 0.711 0.356 0.572
F 0.062 0.786 0.987
F 0.816 0.273 0.268
F 0.277 0.175 0.391
F 0.373 0.110 0.102
F 0.469 0.669 0.040
F 0.204 0.268 0.648
F 0.136 0.963 0.537
V has 6 F at 1.69–1.98 Å; Pd has 4 F at 1.97 Å.

The lowest states of the two searches for MnV2F13, in the potential:
group  atoms  Å³/atom  meV/atom
P1        32    13.45       0.0
C2        32    12.26       2.4
P1        32    12.29       4.8
P1        32    12.54       5.2
P1        32    12.61       5.2
P1        32    14.08       6.5
P1        32    13.32      16.7
P1        32    13.34      17.4
P1        32    13.21      17.6
P1        32    13.25      19.9
P1        32    13.74      20.0
P1        16    13.16      21.7

The lowest of them:
P1; a 5.084, b 5.156, c 16.585, α 88.0, β 82.3, γ 88.9
Mn 0.091 0.258 0.999
Mn 0.597 0.759 0.000
V 0.670 0.149 0.575
V 0.231 0.445 0.427
V 0.963 0.576 0.800
V 0.716 0.993 0.200
F 0.299 0.953 0.974
F 0.808 0.094 0.971
F 0.749 0.742 0.745
F 0.906 0.279 0.478
F 0.942 0.018 0.611
F 0.446 0.048 0.654
F 0.444 0.858 0.256
F 0.384 0.320 0.525
F 0.530 0.572 0.390
F 0.072 0.544 0.348
F 0.544 0.275 0.180
F 0.784 0.293 0.802
F 0.311 0.136 0.394
F 0.124 0.696 0.489
F 0.622 0.903 0.512
F 0.711 0.456 0.610
F 0.864 0.104 0.277
F 0.887 0.565 0.027
F 0.886 0.701 0.190
F 0.974 0.112 0.117
F 0.199 0.501 0.722
F 0.672 0.658 0.895
F 0.103 0.855 0.827
F 0.139 0.415 0.880
F 0.373 0.425 0.026
F 0.531 0.863 0.105
Mn has 6 F at 1.80–2.09 Å; V has 6 F at 1.69–2.08 Å.
